# A search for the first reaction for SrPo: SrVPo3

Its self-consistent runs, the preliminary ones and those for corrections included. Energies and band edges depend on the program, functional, cutoff and k-points. Identical rows are listed once. VASP's pressures are less well converged than its energies
| Program | Functional | Cutoff (eV) | Cell | Å³/atom | k-points | Energy (eV) | Pressure (GPa) | Largest force (eV/Å) |
| --- | --- | --- | --- | --- | --- | --- | --- | --- |
| VASP | r2scan+rvv10 (spin) | 500 | Sr4Po3 | 44.536 | 4 | −264.79764 |  | 0.1255 |
| VASP | r2scan+rvv10 | 600 | Sr4Po3 | 43.106 | 4 | −264.84419 | 0.022 | 0.0052 |
| VASP | r2scan+rvv10 | 600 | Sr4Po3 | 43.106 | 14 | −264.84312 | 0.018 | 0.0182 |
| VASP | r2scan+rvv10 (spin) | 500 | Sr6Po8 | 40.894 | 6 | −605.95530 |  | 0.0855 |
| VASP | r2scan+rvv10 (spin) | 600 | Sr6Po8 | 38.453 | 10 | −606.23616 | 0.051 | 0.0100 |
| VASP | r2scan+rvv10 | 500 | Sr6Po8 | 38.453 | 16 | −606.60021 |  | 0.0669 |
| VASP | r2scan+rvv10 (spin) | 500 | Sr6Po8 | 38.453 | 16 | −606.60021 |  | 0.0676 |
| VASP | r2scan+rvv10 (spin) | 500 | Sr6Po8 | 38.453 | 16 | −606.60022 |  | 0.0701 |
| VASP | r2scan+rvv10 (spin) | 500 | Sr6Po8 | 38.453 | 16 | −606.60878 |  | 0.0619 |
| VASP | r2scan+rvv10 (spin) | 500 | Sr6Po8 | 38.453 | 16 | −606.61095 |  | 0.0611 |
| VASP | r2scan+rvv10 (spin) | 600 | Sr6Po8 | 38.453 | 37 | −606.74879 | −0.211 | 0.0659 |
| VASP | r2scan+rvv10 (spin) | 600 | Sr6Po8 | 38.453 | 37 | −606.74879 | −0.211 | 0.0667 |
| VASP | r2scan+rvv10 (spin) | 500 | Sr2Po4 | 38.914 | 6 | −281.09069 |  | 0.0006 |
| VASP | r2scan+rvv10 | 600 | Sr2Po4 | 37.477 | 6 | −281.14522 | −0.000 | 0.0011 |
| VASP | r2scan+rvv10 | 600 | Sr2Po4 | 37.477 | 18 | −281.13115 | 0.014 | 0.0088 |
| VASP | r2scan+rvv10 (spin) | 500 | Sr22Po20 | 37.101 | 3 | −1654.92029 |  | 2.5135 |
| VASP | r2scan+rvv10 | 600 | O1H2 | 650.000 | 1 | −15.06426 | −0.002 | 0.0012 |
| VASP | r2scan+rvv10 (spin) | 500 | H24O12 | 7.553 | 6 | −189.25167 |  | 0.1471 |
| VASP | r2scan+rvv10 | 600 | H24O12 | 7.623 | 6 | −189.36414 | 0.038 | 0.0126 |
| VASP | r2scan+rvv10 | 600 | H24O12 | 7.623 | 16 | −189.36346 | −0.243 | 0.0133 |
| VASP | r2scan+rvv10 (spin) | 500 | H24O12 | 7.799 | 6 | −189.14530 |  | 0.1302 |
| VASP | r2scan+rvv10 | 600 | H24O12 | 7.701 | 6 | −189.29033 | 0.054 | 0.0072 |
| VASP | r2scan+rvv10 | 600 | H24O12 | 7.701 | 18 | −189.29000 | −0.189 | 0.0077 |
| VASP | r2scan+rvv10 (spin) | 500 | H8O4 | 6.227 | 12 | −63.04217 |  | 0.1829 |
| VASP | r2scan+rvv10 | 600 | H8O4 | 6.065 | 12 | −63.09342 | 0.128 | 0.0228 |
| VASP | r2scan+rvv10 | 600 | H8O4 | 6.065 | 40 | −63.09322 | −0.156 | 0.0229 |
| VASP | r2scan+rvv10 (spin) | 500 | Sr2H8O6 | 9.325 | 12 | −127.72905 |  | 0.1914 |
| VASP | r2scan+rvv10 | 600 | Sr2H8O6 | 9.164 | 10 | −127.77882 | 0.001 | 0.0166 |
| VASP | r2scan+rvv10 | 600 | Sr2H8O6 | 9.164 | 36 | −127.77913 | −0.117 | 0.0167 |
